# A shear to the peak of the stress for F3-1: KH2Pb2AuO4

Its self-consistent runs, the preliminary ones and those for corrections included. Energies and band edges depend on the cutoff and k-points, and different programs and functionals share no zero. A gap that is reported also takes in k-points off these meshes
| Program | Functional | Cutoff (eV) | Cell | Å³/atom | k-points | Energy (eV) | Band edges on its mesh (eV) | Pressure (GPa) | Largest force (eV/Å) |
| --- | --- | --- | --- | --- | --- | --- | --- | --- | --- |
| Our DFT code | r2scan+rvv10 | 500 | K4Pb8Au4O16H8 | 15.962 | 8 | −163371.54387 | 6.9590 9.3822 | 0.003 | 0.0044 |
| Our DFT code | r2scan+rvv10 | 500 | K4Pb8Au4O16H8 | 15.962 | 25 | −163371.54364 | 7.0651 9.3778 | 0.003 | 0.0043 |
| Our DFT code | r2scan+rvv10 | 500 | K4Pb8Au4O16H8 | 15.962 | 10 | −163371.53886 | 7.0441 9.3876 | −0.010 | 0.0017 |
| Our DFT code | r2scan+rvv10 | 500 | K4Pb8Au4O16H8 | 16.122 | 10 | −163371.53308 | 6.9071 9.2821 | −0.236 | 0.0021 |
| Our DFT code | r2scan+rvv10 | 500 | K4Pb8Au4O16H8 | 16.122 | 10 | −163371.52828 | 6.8965 9.2793 | −0.346 | 0.0001 |
| Our DFT code | r2scan+rvv10 | 500 | K4Pb8Au4O16H8 | 16.122 | 10 | −163371.52811 | 6.9150 9.2896 | −0.249 | 0.0006 |
| Our DFT code | r2scan+rvv10 | 500 | K4Pb8Au4O16H8 | 15.942 | 10 | −163371.53919 | 7.0580 9.3983 | −0.003 | 0.0026 |
| Our DFT code | r2scan+rvv10 | 500 | K4Pb8Au4O16H8 | 15.942 | 10 | −163371.53919 | 7.0585 9.3986 | −0.000 | 0.0008 |
| Our DFT code | r2scan+rvv10 | 500 | K4Pb8Au4O16H8 | 15.883 | 10 | −163371.47157 | 7.1221 9.4526 | 0.019 | 0.0017 |
| Our DFT code | r2scan+rvv10 | 500 | K4Pb8Au4O16H8 | 15.878 | 10 | −163371.47161 | 7.1244 9.4567 | −0.006 | 0.0007 |
| Our DFT code | r2scan+rvv10 | 500 | K4Pb8Au4O16H8 | 15.876 | 10 | −163371.47165 | 7.1266 9.4581 | −0.000 | 0.0013 |
| Our DFT code | r2scan+rvv10 | 500 | K4Pb8Au4O16H8 | 15.785 | 10 | −163371.25826 | 7.2195 9.5544 | 0.130 | 0.0019 |
| Our DFT code | r2scan+rvv10 | 500 | K4Pb8Au4O16H8 | 15.823 | 10 | −163371.25921 | 7.1855 9.5368 | 0.060 | 0.0017 |
| Our DFT code | r2scan+rvv10 | 500 | K4Pb8Au4O16H8 | 15.838 | 10 | −163371.25865 | 7.1668 9.5330 | 0.025 | 0.0017 |
| Our DFT code | r2scan+rvv10 | 500 | K4Pb8Au4O16H8 | 15.856 | 10 | −163371.25809 | 7.1462 9.5244 | −0.013 | 0.0006 |
| Our DFT code | r2scan+rvv10 | 500 | K4Pb8Au4O16H8 | 15.852 | 10 | −163371.25908 | 7.1480 9.5252 | −0.010 | 0.0024 |
| Our DFT code | r2scan+rvv10 | 500 | K4Pb8Au4O16H8 | 15.844 | 10 | −163371.25908 | 7.1549 9.5305 | 0.003 | 0.0006 |
| Our DFT code | r2scan+rvv10 | 500 | K4Pb8Au4O16H8 | 15.786 | 10 | −163370.90469 | 7.2122 9.6396 | 0.310 | 0.0013 |
| Our DFT code | r2scan+rvv10 | 500 | K4Pb8Au4O16H8 | 16.043 | 10 | −163370.93708 | 6.9980 9.4414 | −0.120 | 0.0012 |
| Our DFT code | r2scan+rvv10 | 500 | K4Pb8Au4O16H8 | 15.976 | 10 | −163370.93159 | 7.0533 9.4981 | −0.012 | 0.0015 |
| Our DFT code | r2scan+rvv10 | 500 | K4Pb8Au4O16H8 | 15.968 | 10 | −163370.92958 | 7.0591 9.5048 | 0.003 | 0.0014 |
| Our DFT code | r2scan+rvv10 | 500 | K4Pb8Au4O16H8 | 16.082 | 10 | −163370.48023 | 6.9904 9.4944 | 0.188 | 0.0017 |
| Our DFT code | r2scan+rvv10 | 500 | K4Pb8Au4O16H8 | 16.205 | 10 | −163370.50401 | 6.8914 9.4032 | 0.003 | 0.0024 |
| Our DFT code | r2scan+rvv10 | 500 | K4Pb8Au4O16H8 | 16.212 | 10 | −163370.49947 | 6.8877 9.4021 | 0.004 | 0.0025 |
| Our DFT code | r2scan+rvv10 | 500 | K4Pb8Au4O16H8 | 16.452 | 10 | −163370.00732 | 6.7468 9.3040 | 0.151 | 0.0009 |
| Our DFT code | r2scan+rvv10 | 500 | K4Pb8Au4O16H8 | 16.568 | 10 | −163370.00907 | 6.6653 9.2322 | 0.043 | 0.0018 |
| Our DFT code | r2scan+rvv10 | 500 | K4Pb8Au4O16H8 | 16.611 | 10 | −163370.01177 | 6.6329 9.2039 | −0.006 | 0.0012 |
| Our DFT code | r2scan+rvv10 | 500 | K4Pb8Au4O16H8 | 17.010 | 10 | −163369.77486 | 6.3257 8.9671 | 0.129 | 0.0010 |
| Our DFT code | r2scan+rvv10 | 500 | K4Pb8Au4O16H8 | 17.035 | 10 | −163369.78318 | 6.3153 8.9438 | 0.047 | 0.0017 |
| Our DFT code | r2scan+rvv10 | 500 | K4Pb8Au4O16H8 | 17.059 | 10 | −163370.20684 | 6.1727 8.6970 | 0.020 | 0.0013 |
| Our DFT code | r2scan+rvv10 | 500 | K4Pb8Au4O16H8 | 17.120 | 10 | −163370.21493 | 6.1247 8.6452 | −0.043 | 0.0011 |
| Our DFT code | r2scan+rvv10 | 500 | K4Pb8Au4O16H8 | 17.181 | 10 | −163370.23361 | 6.0442 8.5628 | −0.000 | 0.0006 |
| Our DFT code | r2scan+rvv10 | 500 | K4Pb8Au4O16H8 | 17.295 | 10 | −163370.29656 | 5.8765 8.3964 | 0.020 | 0.0009 |
| Our DFT code | r2scan+rvv10 | 500 | K4Pb8Au4O16H8 | 17.386 | 10 | −163370.33580 | 5.8681 8.2936 | −0.137 | 0.0018 |
| Our DFT code | r2scan+rvv10 | 500 | K4Pb8Au4O16H8 | 17.308 | 10 | −163370.35683 | 5.9158 8.3464 | −0.089 | 0.0010 |
| Our DFT code | r2scan+rvv10 | 500 | K4Pb8Au4O16H8 | 17.149 | 10 | −163370.44232 | 6.0244 8.4676 | 0.125 | 0.0009 |
| Our DFT code | r2scan+rvv10 | 500 | K4Pb8Au4O16H8 | 17.202 | 10 | −163370.44569 | 5.9623 8.4560 | 0.077 | 0.0006 |
| Our DFT code | r2scan+rvv10 | 500 | K4Pb8Au4O16H8 | 17.255 | 10 | −163370.44402 | 5.9201 8.4324 | 0.018 | 0.0014 |
| Our DFT code | r2scan+rvv10 | 500 | K4Pb8Au4O16H8 | 17.264 | 10 | −163370.44452 | 5.9117 8.4283 | 0.004 | 0.0010 |
| Our DFT code | r2scan+rvv10 | 500 | K4Pb8Au4O16H8 | 16.811 | 10 | −163369.77197 | 6.5158 9.1004 | 0.055 | 0.0009 |
| Our DFT code | r2scan+rvv10 | 500 | K4Pb8Au4O16H8 | 16.852 | 10 | −163369.76834 | 6.4880 9.0741 | 0.029 | 0.0007 |
| Our DFT code | r2scan+rvv10 | 500 | K4Pb8Au4O16H8 | 16.884 | 10 | −163369.76849 | 6.4645 9.0528 | 0.001 | 0.0020 |
| Our DFT code | r2scan+rvv10 | 500 | K4Pb8Au4O16H8 | 16.748 | 10 | −163369.88764 | 6.5483 9.1302 | −0.016 | 0.0015 |
| Our DFT code | r2scan+rvv10 | 500 | K4Pb8Au4O16H8 | 16.737 | 10 | −163369.88869 | 6.5559 9.1371 | −0.003 | 0.0012 |
